# A search under pressure: Ga2Ir3Pb3O12

DFT here is VASP in r²SCAN+rVV10.

S1 at 5 GPa, as DFT relaxed it:
P1; a 5.550, b 7.181, c 7.208, α 118.7, β 93.5, γ 105.4
Ga 0.024 0.521 0.716
Ga 0.987 0.012 0.207
Ir 0.502 0.982 0.498
Ir 0.494 0.475 0.490
Ir 0.477 0.979 0.992
Pb 0.979 0.488 0.227
Pb 0.944 0.008 0.676
Pb 0.518 0.497 0.979
O 0.865 0.636 0.563
O 0.125 0.912 0.375
O 0.109 0.323 0.431
O 0.625 0.920 0.216
O 0.101 0.396 0.883
O 0.103 0.825 0.969
O 0.422 0.660 0.775
O 0.400 0.650 0.366
O 0.848 0.094 0.008
O 0.362 0.049 0.767
O 0.633 0.321 0.619
O 0.510 0.287 0.193
Ga has 5 or 6 O at 1.88–2.11 Å; Ir has 5 or 6 O at 1.92–2.06 Å; Pb has 5 or 7 O at 2.19–2.62 Å; Ir–Pb contacts of 2.61 Å.

VASP's OSZICAR for S1 at 5 GPa, and the stress from its OUTCAR, to which the script adds a correction for the finite basis (the Pulay stress):
       N       E                     dE             d eps       ncg     rms          rms(c)
DAV:   1     0.469343871610E+04    0.46934E+04   -0.10209E+05 85372   0.292E+03
DAV:   2     0.838967982419E+03   -0.38545E+04   -0.35708E+04 79856   0.121E+03
DAV:   3    -0.306042981139E+03   -0.11450E+04   -0.10690E+04 81488   0.599E+02
DAV:   4    -0.522412768667E+03   -0.21637E+03   -0.20629E+03110684   0.324E+02
DAV:   5    -0.538271645533E+03   -0.15859E+02   -0.15104E+02115096   0.859E+01
DAV:   6    -0.539226856713E+03   -0.95521E+00   -0.91906E+00123592   0.175E+01    0.111E+02
DAV:   7    -0.438338537331E+03    0.10089E+03   -0.58940E+01105256   0.440E+01    0.777E+01
DAV:   8    -0.440648137247E+03   -0.23096E+01   -0.25926E+01120656   0.293E+01    0.581E+01
DAV:   9    -0.441040067240E+03   -0.39193E+00   -0.24974E+00108544   0.105E+01    0.460E+01
DAV:  10    -0.440971853557E+03    0.68214E-01   -0.29075E+00113776   0.117E+01    0.154E+01
DAV:  11    -0.441225344981E+03   -0.25349E+00   -0.13519E+00106016   0.682E+00    0.681E+00
DAV:  12    -0.441187824680E+03    0.37520E-01   -0.21326E-01114096   0.305E+00    0.353E+00
DAV:  13    -0.441199846225E+03   -0.12022E-01   -0.10196E-01118912   0.210E+00    0.205E+00
DAV:  14    -0.441206272898E+03   -0.64267E-02   -0.23850E-02120536   0.100E+00    0.113E+00
DAV:  15    -0.441206311397E+03   -0.38499E-04   -0.46430E-03115208   0.375E-01    0.859E-01
DAV:  16    -0.441206601061E+03   -0.28966E-03   -0.27566E-03113328   0.366E-01    0.653E-01
DAV:  17    -0.441206124624E+03    0.47644E-03   -0.24148E-03115824   0.343E-01    0.288E-01
DAV:  18    -0.441206029766E+03    0.94858E-04   -0.12185E-03121624   0.204E-01    0.189E-01
DAV:  19    -0.441206019738E+03    0.10028E-04   -0.26812E-04107840   0.796E-02    0.192E-01
DAV:  20    -0.441205968066E+03    0.51672E-04   -0.86474E-05 98864   0.432E-02    0.171E-01
DAV:  21    -0.441205677951E+03    0.29011E-03   -0.61859E-04102088   0.139E-01    0.172E-01
DAV:  22    -0.441205928974E+03   -0.25102E-03   -0.19300E-04 99440   0.969E-02    0.112E-01
DAV:  23    -0.441205937291E+03   -0.83162E-05   -0.12644E-05 56752   0.272E-02    0.106E-01
DAV:  24    -0.441205931786E+03    0.55046E-05   -0.87978E-06 53360   0.237E-02
   1 F= -.44120593E+03 E0= -.44119205E+03  d E =-.277678E-01  mag=    -0.2138
  in kB      46.05406    45.23408    44.92251     0.52164     0.24947     0.18542
  external pressure =       45.40 kB  Pullay stress =        0.00 kB

S2 at 5 GPa, as DFT relaxed it:
P1; a 5.567, b 7.231, c 7.279, α 119.7, β 93.0, γ 105.5
Ga 0.015 0.527 0.709
Ga 0.993 0.012 0.217
Ir 0.967 0.013 0.695
Ir 0.493 0.488 0.486
Ir 0.480 0.977 0.991
Pb 0.966 0.485 0.211
Pb 0.530 0.991 0.520
Pb 0.498 0.488 0.973
O 0.868 0.674 0.571
O 0.113 0.944 0.425
O 0.104 0.326 0.412
O 0.637 0.901 0.185
O 0.078 0.351 0.831
O 0.119 0.816 0.001
O 0.390 0.664 0.756
O 0.379 0.611 0.321
O 0.846 0.079 0.970
O 0.334 0.066 0.808
O 0.649 0.370 0.639
O 0.559 0.287 0.216
Ga has 4 or 6 O at 1.84–2.10 Å; Ir has 5 or 6 O at 1.91–2.07 Å; Pb has 5 or 6 O at 2.17–2.60 Å; Ir–Pb contacts of 2.62 Å.

VASP's OSZICAR for S2 at 5 GPa, and the stress from its OUTCAR, to which the script adds a correction for the finite basis (the Pulay stress):
       N       E                     dE             d eps       ncg     rms          rms(c)
DAV:   1     0.469292057073E+04    0.46929E+04   -0.10246E+05 84864   0.292E+03
DAV:   2     0.842764420105E+03   -0.38502E+04   -0.35694E+04 79808   0.121E+03
DAV:   3    -0.305627092949E+03   -0.11484E+04   -0.10715E+04 81472   0.598E+02
DAV:   4    -0.522610642538E+03   -0.21698E+03   -0.20704E+03110760   0.325E+02
DAV:   5    -0.538470970669E+03   -0.15860E+02   -0.15102E+02115024   0.860E+01
DAV:   6    -0.539447896148E+03   -0.97693E+00   -0.94076E+00123624   0.178E+01    0.113E+02
DAV:   7    -0.438373980018E+03    0.10107E+03   -0.54769E+01105096   0.433E+01    0.788E+01
DAV:   8    -0.440673914807E+03   -0.22999E+01   -0.25098E+01119784   0.288E+01    0.590E+01
DAV:   9    -0.441052728418E+03   -0.37881E+00   -0.23097E+00107760   0.992E+00    0.465E+01
DAV:  10    -0.440946923124E+03    0.10581E+00   -0.28080E+00111616   0.106E+01    0.146E+01
DAV:  11    -0.441238956471E+03   -0.29203E+00   -0.12855E+00109448   0.681E+00    0.691E+00
DAV:  12    -0.441183385943E+03    0.55571E-01   -0.18055E-01109960   0.288E+00    0.371E+00
DAV:  13    -0.441198105081E+03   -0.14719E-01   -0.12989E-01116176   0.230E+00    0.196E+00
DAV:  14    -0.441203024677E+03   -0.49196E-02   -0.25187E-02114168   0.918E-01    0.105E+00
DAV:  15    -0.441203274929E+03   -0.25025E-03   -0.54816E-03112792   0.389E-01    0.907E-01
DAV:  16    -0.441203825270E+03   -0.55034E-03   -0.27414E-03115696   0.316E-01    0.717E-01
DAV:  17    -0.441204466455E+03   -0.64118E-03   -0.38306E-03115288   0.351E-01    0.348E-01
DAV:  18    -0.441204965698E+03   -0.49924E-03   -0.18713E-03114872   0.243E-01    0.321E-01
DAV:  19    -0.441205171769E+03   -0.20607E-03   -0.46632E-04111720   0.100E-01    0.302E-01
DAV:  20    -0.441205472561E+03   -0.30079E-03   -0.10990E-03 97048   0.163E-01    0.172E-01
DAV:  21    -0.441205683105E+03   -0.21054E-03   -0.98323E-04108512   0.143E-01    0.923E-02
DAV:  22    -0.441205677010E+03    0.60954E-05   -0.60906E-04100072   0.120E-01    0.671E-02
DAV:  23    -0.441205770135E+03   -0.93125E-04   -0.12554E-04 96456   0.708E-02    0.443E-02
DAV:  24    -0.441205721793E+03    0.48342E-04   -0.10455E-04 85944   0.563E-02    0.267E-02
DAV:  25    -0.441205733426E+03   -0.11633E-04   -0.10329E-05 57472   0.238E-02    0.142E-02
DAV:  26    -0.441205738927E+03   -0.55013E-05   -0.53957E-06 53392   0.201E-02
   1 F= -.44120574E+03 E0= -.44119688E+03  d E =-.177079E-01  mag=    -0.7387
  in kB      45.05495    45.13104    45.08963    -0.22637    -0.09963     0.19857
  external pressure =       45.09 kB  Pullay stress =        0.00 kB

S5 at 5 GPa, as DFT relaxed it:
P1; a 7.279, b 7.851, c 8.883, α 96.4, β 102.3, γ 103.8
Ga 0.389 0.921 0.103
Ga 0.382 0.388 0.595
Ga 0.895 0.409 0.605
Ga 0.886 0.902 0.094
Ir 0.136 0.139 0.829
Ir 0.508 0.496 0.007
Ir 0.762 0.250 0.249
Ir 0.257 0.240 0.245
Ir 0.264 0.738 0.755
Ir 0.753 0.725 0.750
Pb 0.138 0.620 0.356
Pb 0.516 0.016 0.497
Pb 0.633 0.120 0.852
Pb 0.629 0.643 0.299
Pb 0.010 0.998 0.536
Pb 0.022 0.507 0.995
O 0.828 0.477 0.394
O 0.376 0.306 0.793
O 0.677 0.010 0.098
O 0.752 0.672 0.965
O 0.412 0.813 0.285
O 0.154 0.984 0.129
O 0.493 0.157 0.264
O 0.691 0.347 0.051
O 0.385 0.471 0.384
O 0.733 0.793 0.536
O 0.831 0.182 0.459
O 0.017 0.308 0.207
O 0.316 0.979 0.887
O 0.914 0.844 0.299
O 0.184 0.501 0.606
O 0.258 0.168 0.455
O 0.951 0.293 0.787
O 0.654 0.458 0.654
O 0.988 0.644 0.753
O 0.219 0.829 0.556
O 0.895 0.972 0.872
O 0.273 0.324 0.043
O 0.341 0.675 0.967
O 0.528 0.813 0.741
Ga has 5 or 6 O at 1.85–2.12 Å; Ir has 5 or 6 O at 1.90–2.16 Å; Pb has 5 to 7 O at 2.15–2.64 Å; Ir–Pb contacts of 2.59 Å.

VASP's OSZICAR for S5 at 5 GPa, and the stress from its OUTCAR, to which the script adds a correction for the finite basis (the Pulay stress):
       N       E                     dE             d eps       ncg     rms          rms(c)
DAV:   1    -0.884331832072E+03   -0.88433E+03   -0.14974E+01 34824   0.189E+01    0.210E+01
DAV:   2    -0.887511338914E+03   -0.31795E+01   -0.95557E+01 38088   0.221E+01    0.343E+01
DAV:   3    -0.882711199882E+03    0.48001E+01   -0.45991E+00 38696   0.109E+01    0.151E+01
DAV:   4    -0.882243188084E+03    0.46801E+00   -0.37867E+00 40304   0.576E+00    0.955E+00
DAV:   5    -0.882095617135E+03    0.14757E+00   -0.30160E+00 41352   0.381E+00    0.585E+00
DAV:   6    -0.882075402097E+03    0.20215E-01   -0.73737E-01 43208   0.211E+00    0.525E+00
DAV:   7    -0.882083057402E+03   -0.76553E-02   -0.14698E-01 43920   0.145E+00    0.381E+00
DAV:   8    -0.882087110359E+03   -0.40530E-02   -0.11271E-01 43344   0.111E+00    0.228E+00
DAV:   9    -0.882082321304E+03    0.47891E-02   -0.10655E-01 44152   0.106E+00    0.140E+00
DAV:  10    -0.882075962855E+03    0.63584E-02   -0.27255E-02 46232   0.637E-01    0.883E-01
DAV:  11    -0.882075103548E+03    0.85931E-03   -0.10488E-02 48112   0.303E-01    0.822E-01
DAV:  12    -0.882075156929E+03   -0.53381E-04   -0.28124E-03 45640   0.170E-01    0.856E-01
DAV:  13    -0.882077023955E+03   -0.18670E-02   -0.11938E-03 38048   0.163E-01    0.188E+00
DAV:  14    -0.882074276851E+03    0.27471E-02   -0.50134E-03 40272   0.223E-01    0.596E-01
DAV:  15    -0.882074157275E+03    0.11958E-03   -0.70721E-04 43728   0.858E-02    0.502E-01
DAV:  16    -0.882074131848E+03    0.25427E-04   -0.15118E-04 33384   0.358E-02    0.560E-01
DAV:  17    -0.882074159582E+03   -0.27734E-04   -0.39585E-05 23864   0.268E-02    0.587E-01
DAV:  18    -0.882074010024E+03    0.14956E-03   -0.24337E-05 21072   0.326E-02    0.504E-01
DAV:  19    -0.882073266110E+03    0.74391E-03   -0.19023E-04 35816   0.443E-02    0.177E-01
DAV:  20    -0.882073214679E+03    0.51431E-04   -0.25163E-05 22736   0.341E-02    0.147E-01
DAV:  21    -0.882073199772E+03    0.14907E-04   -0.78503E-06 19176   0.153E-02    0.137E-01
DAV:  22    -0.882072891441E+03    0.30833E-03   -0.10112E-05 19248   0.363E-02    0.109E-01
DAV:  23    -0.882072958131E+03   -0.66689E-04   -0.13203E-05 19176   0.263E-02    0.626E-02
DAV:  24    -0.882072928628E+03    0.29503E-04   -0.92998E-06 19176   0.209E-02    0.738E-02
DAV:  25    -0.882072942857E+03   -0.14229E-04   -0.58941E-06 19120   0.162E-02    0.618E-02
DAV:  26    -0.882072980013E+03   -0.37156E-04   -0.42101E-06 18112   0.139E-02    0.363E-02
DAV:  27    -0.882073040629E+03   -0.60617E-04   -0.36411E-06 17992   0.126E-02    0.172E-02
DAV:  28    -0.882073047294E+03   -0.66646E-05   -0.30969E-06 17928   0.125E-02
   1 F= -.88207305E+03 E0= -.88205775E+03  d E =-.306028E-01
  in kB      45.41300    45.09842    44.33659     0.06598     0.11232    -0.03494
  external pressure =       44.95 kB  Pullay stress =        0.00 kB

Ga2O3 at 5 GPa, as DFT relaxed it:
R-3c; a 4.956, b 4.956, c 13.312, α 90.0, β 90.0, γ 120.0
Ga 12c 0.000 0.000 0.144
O 18e 0.697 0.000 0.250
Ga has 6 O at 1.91–2.06 Å.

VASP's OSZICAR for Ga2O3 at 5 GPa, and the stress from its OUTCAR, to which the script adds a correction for the finite basis (the Pulay stress):
       N       E                     dE             d eps       ncg     rms          rms(c)
DAV:   1    -0.996832243408E+02   -0.99683E+02   -0.28717E+00 10020   0.175E+01    0.334E+00
DAV:   2    -0.996763014290E+02    0.69229E-02   -0.31851E-01 11120   0.756E+00    0.306E+00
DAV:   3    -0.996801544257E+02   -0.38530E-02   -0.40687E-02 10584   0.146E+00    0.235E+00
DAV:   4    -0.996751561590E+02    0.49983E-02   -0.17836E-02 10936   0.761E-01    0.265E-01
DAV:   5    -0.996767936873E+02   -0.16375E-02   -0.40431E-03  8948   0.579E-01    0.443E-01
DAV:   6    -0.996762880082E+02    0.50568E-03   -0.27976E-04 10752   0.126E-01    0.226E-01
DAV:   7    -0.996761839156E+02    0.10409E-03   -0.28740E-04  9288   0.146E-01    0.124E-01
DAV:   8    -0.996758401188E+02    0.34380E-03   -0.29548E-05  9940   0.819E-02    0.261E-02
DAV:   9    -0.996759519317E+02   -0.11181E-03   -0.40869E-06  6460   0.157E-02    0.237E-02
DAV:  10    -0.996759140888E+02    0.37843E-04   -0.89914E-07  6052   0.113E-02    0.456E-03
DAV:  11    -0.996759040919E+02    0.99970E-05   -0.50768E-07  5508   0.686E-03    0.685E-04
DAV:  12    -0.996759058141E+02   -0.17223E-05   -0.14385E-07  5588   0.399E-03
   1 F= -.99675906E+02 E0= -.99675906E+02  d E =-.860494E-18
  in kB      41.75078    41.75078    41.56354     0.00000    -0.00000    -0.00000
  external pressure =       41.69 kB  Pullay stress =        0.00 kB

PbO at 5 GPa, as DFT relaxed it:
Pbcm; a 5.597, b 5.235, c 4.677, α 90.0, β 90.0, γ 90.0
Pb 4d 0.745 0.000 0.750
O 4d 0.355 0.917 0.750
Pb has 4 O at 2.22–2.44 Å.

VASP's OSZICAR for PbO at 5 GPa, and the stress from its OUTCAR, to which the script adds a correction for the finite basis (the Pulay stress):
       N       E                     dE             d eps       ncg     rms          rms(c)
DAV:   1    -0.255186561550E+03   -0.25519E+03   -0.17649E+00  4776   0.182E+01    0.107E+00
DAV:   2    -0.255187075157E+03   -0.51361E-03   -0.15157E-01  5640   0.470E+00    0.476E-01
DAV:   3    -0.255187984032E+03   -0.90888E-03   -0.11242E-02  5168   0.104E+00    0.250E-01
DAV:   4    -0.255188744635E+03   -0.76060E-03   -0.25874E-03  5184   0.505E-01    0.794E-02
DAV:   5    -0.255188810064E+03   -0.65429E-04   -0.38488E-04  5592   0.244E-01    0.332E-02
DAV:   6    -0.255188794456E+03    0.15607E-04   -0.46729E-05  4344   0.113E-01    0.111E-02
DAV:   7    -0.255188795739E+03   -0.12823E-05   -0.99947E-06  3696   0.269E-02
   1 F= -.25518880E+03 E0= -.25518880E+03  d E =-.744818E-23
  in kB      47.25671    47.36282    48.95183     0.00000     0.00000     0.00000
  external pressure =       47.86 kB  Pullay stress =        0.00 kB

Ir at 5 GPa, as DFT relaxed it:
Fm-3m; a 3.820, b 3.820, c 3.820, α 90.0, β 90.0, γ 90.0
Ir 4a 0.000 0.000 0.000
Ir has 12 neighbours at 2.70 Å.

VASP's OSZICAR for Ir at 5 GPa, and the stress from its OUTCAR, to which the script adds a correction for the finite basis (the Pulay stress):
       N       E                     dE             d eps       ncg     rms          rms(c)
DAV:   1    -0.526258806062E+02   -0.52626E+02   -0.15792E-01  5920   0.422E+00    0.168E+00
DAV:   2    -0.526203255885E+02    0.55550E-02   -0.56319E-03  7248   0.809E-01    0.242E+00
DAV:   3    -0.526201176476E+02    0.20794E-03   -0.73223E-04  6464   0.198E-01    0.195E+00
DAV:   4    -0.526200443261E+02    0.73322E-04   -0.35659E-04  6920   0.180E-01    0.494E-01
DAV:   5    -0.526200342676E+02    0.10058E-04   -0.19170E-05  6728   0.347E-02    0.115E-01
DAV:   6    -0.526200338512E+02    0.41642E-06   -0.69010E-07  6920   0.567E-03    0.367E-02
DAV:   7    -0.526200340633E+02   -0.21208E-06   -0.67022E-07  6600   0.564E-03
   1 F= -.52620034E+02 E0= -.52617676E+02  d E =-.471698E-02
  in kB      37.88632    37.88632    37.88632    -0.00000     0.00000     0.00000
  external pressure =       37.89 kB  Pullay stress =        0.00 kB

Ir4Pb4O13 at 5 GPa, as DFT relaxed it:
F-43m; a 10.138, b 10.138, c 10.138, α 90.0, β 90.0, γ 90.0
Ir 16e 0.125 0.125 0.875
Pb 16e 0.878 0.378 0.878
O 24g 0.250 0.250 0.956
O 24f 0.202 0.000 0.000
O 4c 0.250 0.250 0.250
Ir has 6 O at 1.95–1.97 Å; Pb has 7 O at 2.25–2.50 Å.

VASP's OSZICAR for Ir4Pb4O13 at 5 GPa, and the stress from its OUTCAR, to which the script adds a correction for the finite basis (the Pulay stress):
       N       E                     dE             d eps       ncg     rms          rms(c)
DAV:   1    -0.532205272309E+03   -0.53221E+03   -0.42079E+00  5900   0.153E+01    0.574E+00
DAV:   2    -0.532195742483E+03    0.95298E-02   -0.33407E-01  7456   0.374E+00    0.578E+00
DAV:   3    -0.532195775664E+03   -0.33181E-04   -0.21915E-02  7248   0.102E+00    0.438E+00
DAV:   4    -0.532198357105E+03   -0.25814E-02   -0.10472E-02  6904   0.728E-01    0.469E-01
DAV:   5    -0.532198135340E+03    0.22176E-03   -0.12611E-03  7648   0.286E-01    0.249E-01
DAV:   6    -0.532198135363E+03   -0.22264E-07   -0.21764E-04  6560   0.920E-02    0.832E-02
DAV:   7    -0.532198129828E+03    0.55347E-05   -0.16343E-05  3840   0.508E-02
   1 F= -.53219813E+03 E0= -.53219024E+03  d E =-.157851E-01
  in kB      46.91763    46.91763    46.91763     0.00000     0.00000     0.00000
  external pressure =       46.92 kB  Pullay stress =        0.00 kB
